# Tests for magnetic moments: Ca2Sn5I2O6

The nominal charges in Ca2Sn5I2O6 are Ca +2, Sn +2, I -1 and O -2.

Our DFT code, spin-polarised r²SCAN, polymorph F1 (state F1-1), seeded moments: parallel (some lines and columns)
Crystal: 60 atoms, lattice volume = 1272.039 Å³
Starting moments: Σ|m| = 60 μB on 60 of 60 sites
SCF iter   1: F=-209214.138214 eV  dr2=7.25e1  M=0.000 μB ∫|m|=7.939 μB
SCF iter   2: F=-209243.589727 eV  dr2=2.70e1  M=0.000 μB ∫|m|=5.735 μB
SCF iter  10: F=-209255.789422 eV  dr2=9.73e-5  M=0.000 μB ∫|m|=0.076 μB
SCF iter  18: F=-209255.789609 eV  dr2=2.06e-10  M=0.000 μB ∫|m|=0.000 μB
SCF converged after 18 iterations
Magnetization: 0.0000 μB (320.0000 up, 320.0000 down)
Absolute magnetization: 0.0001 μB (∫|ρ↑−ρ↓|, with the PAW one-centre terms)
E sigma→0 (E₀):  -209255.789609 eV

Our DFT code, spin-polarised r²SCAN, polymorph F1 (state F1-1), seeded moments: opposed 1 (some lines and columns)
Crystal: 60 atoms, lattice volume = 1272.039 Å³
Starting moments: Σ|m| = 60 μB on 60 of 60 sites
SCF iter   1: F=-209211.161000 eV  dr2=7.43e1  M=0.000 μB ∫|m|=10.081 μB
SCF iter   2: F=-209246.291160 eV  dr2=2.11e1  M=0.000 μB ∫|m|=7.327 μB
SCF iter  10: F=-209255.789045 eV  dr2=1.41e-4  M=0.000 μB ∫|m|=0.157 μB
SCF iter  19: F=-209255.789609 eV  dr2=7.07e-11  M=0.000 μB ∫|m|=0.000 μB
SCF converged after 19 iterations
Magnetization: 0.0000 μB (320.0000 up, 320.0000 down)
Absolute magnetization: 0.0002 μB (∫|ρ↑−ρ↓|, with the PAW one-centre terms)
E sigma→0 (E₀):  -209255.789609 eV

Our DFT code, spin-polarised r²SCAN, polymorph F1 (state F1-1), seeded moments: opposed 2 (some lines and columns)
Crystal: 60 atoms, lattice volume = 1272.039 Å³
Starting moments: Σ|m| = 60 μB on 60 of 60 sites
SCF iter   1: F=-209211.710853 eV  dr2=7.39e1  M=0.000 μB ∫|m|=9.502 μB
SCF iter   2: F=-209246.383412 eV  dr2=2.11e1  M=0.000 μB ∫|m|=6.939 μB
SCF iter  10: F=-209255.789107 eV  dr2=1.18e-4  M=0.000 μB ∫|m|=0.146 μB
SCF iter  19: F=-209255.789609 eV  dr2=6.61e-11  M=0.000 μB ∫|m|=0.000 μB
SCF converged after 19 iterations
Magnetization: 0.0000 μB (320.0000 up, 320.0000 down)
Absolute magnetization: 0.0001 μB (∫|ρ↑−ρ↓|, with the PAW one-centre terms)
E sigma→0 (E₀):  -209255.789609 eV

Our DFT code, spin-polarised r²SCAN, polymorph F2 (state F2-1), seeded moments: parallel (some lines and columns)
Crystal: 30 atoms, lattice volume = 671.668 Å³
Starting moments: Σ|m| = 30 μB on 30 of 30 sites
SCF iter   1: F=-104615.716244 eV  dr2=2.51e1  M=0.000 μB ∫|m|=3.783 μB
SCF iter   2: F=-104623.605286 eV  dr2=1.10e1  M=0.000 μB ∫|m|=2.792 μB
SCF iter  10: F=-104628.040922 eV  dr2=5.41e-5  M=0.000 μB ∫|m|=0.160 μB
SCF iter  19: F=-104628.041999 eV  dr2=4.07e-11  M=0.000 μB ∫|m|=0.000 μB
SCF converged after 19 iterations
Magnetization: 0.0000 μB (160.0000 up, 160.0000 down)
Absolute magnetization: 0.0001 μB (∫|ρ↑−ρ↓|, with the PAW one-centre terms)
E sigma→0 (E₀):  -104628.041999 eV

Our DFT code, spin-polarised r²SCAN, polymorph F2 (state F2-1), seeded moments: opposed 1 (some lines and columns)
Crystal: 30 atoms, lattice volume = 671.668 Å³
Starting moments: Σ|m| = 30 μB on 30 of 30 sites
SCF iter   1: F=-104614.793252 eV  dr2=2.55e1  M=0.000 μB ∫|m|=4.691 μB
SCF iter   2: F=-104623.279069 eV  dr2=1.10e1  M=0.000 μB ∫|m|=3.608 μB
SCF iter  10: F=-104628.041417 eV  dr2=4.34e-5  M=0.000 μB ∫|m|=0.118 μB
SCF iter  19: F=-104628.041999 eV  dr2=2.93e-11  M=0.000 μB ∫|m|=0.000 μB
SCF converged after 19 iterations
Magnetization: 0.0000 μB (160.0000 up, 160.0000 down)
Absolute magnetization: 0.0001 μB (∫|ρ↑−ρ↓|, with the PAW one-centre terms)
E sigma→0 (E₀):  -104628.041999 eV

Our DFT code, spin-polarised r²SCAN, polymorph F2 (state F2-1), seeded moments: opposed 2 (some lines and columns)
Crystal: 30 atoms, lattice volume = 671.668 Å³
Starting moments: Σ|m| = 30 μB on 30 of 30 sites
SCF iter   1: F=-104614.704541 eV  dr2=2.56e1  M=0.000 μB ∫|m|=4.527 μB
SCF iter   2: F=-104623.330269 eV  dr2=1.09e1  M=0.000 μB ∫|m|=3.437 μB
SCF iter  10: F=-104628.041440 eV  dr2=5.85e-5  M=0.000 μB ∫|m|=0.116 μB
SCF iter  19: F=-104628.041999 eV  dr2=2.75e-11  M=0.000 μB ∫|m|=0.000 μB
SCF converged after 19 iterations
Magnetization: 0.0000 μB (160.0000 up, 160.0000 down)
Absolute magnetization: 0.0001 μB (∫|ρ↑−ρ↓|, with the PAW one-centre terms)
E sigma→0 (E₀):  -104628.041999 eV

Our DFT code, spin-polarised r²SCAN, polymorph S10, seeded moments: parallel (some lines and columns)
Crystal: 15 atoms, lattice volume = 322.803 Å³
Starting moments: Σ|m| = 15 μB on 15 of 15 sites
SCF iter   1: F=-52309.487132 eV  dr2=1.02e1  M=0.000 μB ∫|m|=1.849 μB
SCF iter   2: F=-52312.147574 eV  dr2=4.87e0  M=0.000 μB ∫|m|=1.380 μB
SCF iter  10: F=-52313.996543 eV  dr2=3.37e-6  M=0.000 μB ∫|m|=0.034 μB
SCF iter  18: F=-52313.996636 eV  dr2=1.11e-11  M=0.000 μB ∫|m|=0.000 μB
SCF converged after 18 iterations
Magnetization: 0.0000 μB (80.0000 up, 80.0000 down)
Absolute magnetization: 0.0001 μB (∫|ρ↑−ρ↓|, with the PAW one-centre terms)
E sigma→0 (E₀):  -52313.996636 eV

Our DFT code, spin-polarised r²SCAN, polymorph S10, seeded moments: opposed 1 (some lines and columns)
Crystal: 15 atoms, lattice volume = 322.803 Å³
Starting moments: Σ|m| = 15 μB on 15 of 15 sites
SCF iter   1: F=-52308.906739 eV  dr2=1.05e1  M=0.000 μB ∫|m|=2.597 μB
SCF iter   2: F=-52311.943048 eV  dr2=4.87e0  M=0.000 μB ∫|m|=1.989 μB
SCF iter  10: F=-52313.996492 eV  dr2=1.93e-5  M=0.000 μB ∫|m|=0.040 μB
SCF iter  19: F=-52313.996636 eV  dr2=9.58e-12  M=0.000 μB ∫|m|=0.000 μB
SCF converged after 19 iterations
Magnetization: 0.0000 μB (80.0000 up, 80.0000 down)
Absolute magnetization: 0.0000 μB (∫|ρ↑−ρ↓|, with the PAW one-centre terms)
E sigma→0 (E₀):  -52313.996636 eV

Our DFT code, spin-polarised r²SCAN, polymorph S10, seeded moments: opposed 2 (some lines and columns)
Crystal: 15 atoms, lattice volume = 322.803 Å³
Starting moments: Σ|m| = 15 μB on 15 of 15 sites
SCF iter   1: F=-52309.089592 eV  dr2=1.03e1  M=0.000 μB ∫|m|=2.133 μB
SCF iter   2: F=-52312.007026 eV  dr2=4.86e0  M=0.000 μB ∫|m|=1.658 μB
SCF iter  10: F=-52313.996511 eV  dr2=3.71e-5  M=0.000 μB ∫|m|=0.036 μB
SCF iter  19: F=-52313.996636 eV  dr2=9.09e-12  M=0.000 μB ∫|m|=0.000 μB
SCF converged after 19 iterations
Magnetization: 0.0000 μB (80.0000 up, 80.0000 down)
Absolute magnetization: 0.0000 μB (∫|ρ↑−ρ↓|, with the PAW one-centre terms)
E sigma→0 (E₀):  -52313.996636 eV

Our DFT code, spin-polarised r²SCAN, polymorph S2, seeded moments: parallel (some lines and columns)
Crystal: 30 atoms, lattice volume = 723.597 Å³
Starting moments: Σ|m| = 30 μB on 30 of 30 sites
SCF iter   1: F=-104615.667629 eV  dr2=2.63e1  M=0.000 μB ∫|m|=3.740 μB
SCF iter   2: F=-104624.036356 eV  dr2=1.13e1  M=0.000 μB ∫|m|=2.769 μB
SCF iter  10: F=-104628.556386 eV  dr2=6.38e-5  M=0.000 μB ∫|m|=0.148 μB
SCF iter  19: F=-104628.557293 eV  dr2=8.62e-11  M=0.000 μB ∫|m|=0.000 μB
SCF converged after 19 iterations
Magnetization: 0.0000 μB (160.0000 up, 160.0000 down)
Absolute magnetization: 0.0000 μB (∫|ρ↑−ρ↓|, with the PAW one-centre terms)
E sigma→0 (E₀):  -104628.557293 eV

Our DFT code, spin-polarised r²SCAN, polymorph S2, seeded moments: opposed 1 (some lines and columns)
Crystal: 30 atoms, lattice volume = 723.597 Å³
Starting moments: Σ|m| = 30 μB on 30 of 30 sites
SCF iter   1: F=-104614.734310 eV  dr2=2.67e1  M=0.000 μB ∫|m|=4.678 μB
SCF iter   2: F=-104623.701998 eV  dr2=1.13e1  M=0.000 μB ∫|m|=3.582 μB
SCF iter  10: F=-104628.556532 eV  dr2=5.23e-5  M=0.000 μB ∫|m|=0.140 μB
SCF iter  19: F=-104628.557293 eV  dr2=5.59e-11  M=0.000 μB ∫|m|=0.000 μB
SCF converged after 19 iterations
Magnetization: 0.0000 μB (160.0000 up, 160.0000 down)
Absolute magnetization: 0.0001 μB (∫|ρ↑−ρ↓|, with the PAW one-centre terms)
E sigma→0 (E₀):  -104628.557293 eV

Our DFT code, spin-polarised r²SCAN, polymorph S2, seeded moments: opposed 2 (some lines and columns)
Crystal: 30 atoms, lattice volume = 723.597 Å³
Starting moments: Σ|m| = 30 μB on 30 of 30 sites
SCF iter   1: F=-104614.894931 eV  dr2=2.66e1  M=0.000 μB ∫|m|=4.402 μB
SCF iter   2: F=-104623.762888 eV  dr2=1.13e1  M=0.000 μB ∫|m|=3.368 μB
SCF iter  10: F=-104628.556693 eV  dr2=5.16e-5  M=0.000 μB ∫|m|=0.121 μB
SCF iter  19: F=-104628.557293 eV  dr2=7.92e-11  M=0.000 μB ∫|m|=0.000 μB
SCF converged after 19 iterations
Magnetization: 0.0000 μB (160.0000 up, 160.0000 down)
Absolute magnetization: 0.0001 μB (∫|ρ↑−ρ↓|, with the PAW one-centre terms)
E sigma→0 (E₀):  -104628.557293 eV

Our DFT code, spin-polarised r²SCAN, polymorph S25, seeded moments: parallel (some lines and columns)
Crystal: 30 atoms, lattice volume = 684.607 Å³
Starting moments: Σ|m| = 30 μB on 30 of 30 sites
SCF iter   1: F=-104616.189257 eV  dr2=2.43e1  M=0.000 μB ∫|m|=3.789 μB
SCF iter   2: F=-104623.770713 eV  dr2=1.06e1  M=0.000 μB ∫|m|=2.791 μB
SCF iter  10: F=-104627.933017 eV  dr2=4.92e-5  M=0.000 μB ∫|m|=0.144 μB
SCF iter  18: F=-104627.933899 eV  dr2=1.04e-10  M=0.000 μB ∫|m|=0.000 μB
SCF converged after 18 iterations
Magnetization: 0.0000 μB (160.0000 up, 160.0000 down)
Absolute magnetization: 0.0001 μB (∫|ρ↑−ρ↓|, with the PAW one-centre terms)
E sigma→0 (E₀):  -104627.933899 eV

Our DFT code, spin-polarised r²SCAN, polymorph S25, seeded moments: opposed 1 (some lines and columns)
Crystal: 30 atoms, lattice volume = 684.607 Å³
Starting moments: Σ|m| = 30 μB on 30 of 30 sites
SCF iter   1: F=-104615.063783 eV  dr2=2.49e1  M=0.000 μB ∫|m|=4.822 μB
SCF iter   2: F=-104623.412045 eV  dr2=1.06e1  M=0.000 μB ∫|m|=3.652 μB
SCF iter  10: F=-104627.933291 eV  dr2=5.36e-5  M=0.000 μB ∫|m|=0.120 μB
SCF iter  19: F=-104627.933899 eV  dr2=1.38e-11  M=0.000 μB ∫|m|=0.000 μB
SCF converged after 19 iterations
Magnetization: 0.0000 μB (160.0000 up, 160.0000 down)
Absolute magnetization: 0.0001 μB (∫|ρ↑−ρ↓|, with the PAW one-centre terms)
E sigma→0 (E₀):  -104627.933899 eV

Our DFT code, spin-polarised r²SCAN, polymorph S25, seeded moments: opposed 2 (some lines and columns)
Crystal: 30 atoms, lattice volume = 684.607 Å³
Starting moments: Σ|m| = 30 μB on 30 of 30 sites
SCF iter   1: F=-104615.531306 eV  dr2=2.45e1  M=0.000 μB ∫|m|=4.354 μB
SCF iter   2: F=-104623.519816 eV  dr2=1.06e1  M=0.000 μB ∫|m|=3.373 μB
SCF iter  10: F=-104627.933435 eV  dr2=4.82e-5  M=0.000 μB ∫|m|=0.106 μB
SCF iter  19: F=-104627.933899 eV  dr2=1.18e-11  M=0.000 μB ∫|m|=0.000 μB
SCF converged after 19 iterations
Magnetization: 0.0000 μB (160.0000 up, 160.0000 down)
Absolute magnetization: 0.0000 μB (∫|ρ↑−ρ↓|, with the PAW one-centre terms)
E sigma→0 (E₀):  -104627.933899 eV

Our DFT code, spin-polarised r²SCAN, polymorph S3, seeded moments: parallel (some lines and columns)
Crystal: 30 atoms, lattice volume = 708.918 Å³
Starting moments: Σ|m| = 30 μB on 30 of 30 sites
SCF iter   1: F=-104616.575948 eV  dr2=2.50e1  M=0.000 μB ∫|m|=3.738 μB
SCF iter   2: F=-104624.154812 eV  dr2=1.10e1  M=0.000 μB ∫|m|=2.780 μB
SCF iter  10: F=-104628.435436 eV  dr2=4.51e-5  M=0.000 μB ∫|m|=0.162 μB
SCF iter  19: F=-104628.436508 eV  dr2=2.87e-11  M=0.000 μB ∫|m|=0.000 μB
SCF converged after 19 iterations
Magnetization: 0.0000 μB (160.0000 up, 160.0000 down)
Absolute magnetization: 0.0001 μB (∫|ρ↑−ρ↓|, with the PAW one-centre terms)
E sigma→0 (E₀):  -104628.436508 eV

Our DFT code, spin-polarised r²SCAN, polymorph S3, seeded moments: opposed 1 (some lines and columns)
Crystal: 30 atoms, lattice volume = 708.918 Å³
Starting moments: Σ|m| = 30 μB on 30 of 30 sites
SCF iter   1: F=-104615.669129 eV  dr2=2.54e1  M=0.000 μB ∫|m|=4.729 μB
SCF iter   2: F=-104623.869310 eV  dr2=1.09e1  M=0.000 μB ∫|m|=3.628 μB
SCF iter  10: F=-104628.436029 eV  dr2=4.01e-5  M=0.000 μB ∫|m|=0.110 μB
SCF iter  19: F=-104628.436508 eV  dr2=2.69e-11  M=0.000 μB ∫|m|=0.000 μB
SCF converged after 19 iterations
Magnetization: 0.0000 μB (160.0000 up, 160.0000 down)
Absolute magnetization: 0.0001 μB (∫|ρ↑−ρ↓|, with the PAW one-centre terms)
E sigma→0 (E₀):  -104628.436508 eV

Our DFT code, spin-polarised r²SCAN, polymorph S3, seeded moments: opposed 2 (some lines and columns)
Crystal: 30 atoms, lattice volume = 708.918 Å³
Starting moments: Σ|m| = 30 μB on 30 of 30 sites
SCF iter   1: F=-104615.878874 eV  dr2=2.53e1  M=0.000 μB ∫|m|=4.225 μB
SCF iter   2: F=-104623.948065 eV  dr2=1.09e1  M=0.000 μB ∫|m|=3.280 μB
SCF iter  10: F=-104628.435945 eV  dr2=3.88e-5  M=0.000 μB ∫|m|=0.122 μB
SCF iter  19: F=-104628.436508 eV  dr2=2.63e-11  M=0.000 μB ∫|m|=0.000 μB
SCF converged after 19 iterations
Magnetization: 0.0000 μB (160.0000 up, 160.0000 down)
Absolute magnetization: 0.0001 μB (∫|ρ↑−ρ↓|, with the PAW one-centre terms)
E sigma→0 (E₀):  -104628.436508 eV

Our DFT code, spin-polarised r²SCAN, polymorph S5, seeded moments: parallel (some lines and columns)
Crystal: 15 atoms, lattice volume = 321.628 Å³
Starting moments: Σ|m| = 15 μB on 15 of 15 sites
SCF iter   1: F=-52309.188347 eV  dr2=1.05e1  M=0.000 μB ∫|m|=1.870 μB
SCF iter   2: F=-52312.201649 eV  dr2=4.79e0  M=0.000 μB ∫|m|=1.387 μB
SCF iter  10: F=-52314.027016 eV  dr2=1.16e-5  M=0.000 μB ∫|m|=0.068 μB
SCF iter  18: F=-52314.027404 eV  dr2=2.25e-11  M=0.000 μB ∫|m|=0.000 μB
SCF converged after 18 iterations
Magnetization: 0.0000 μB (80.0000 up, 80.0000 down)
Absolute magnetization: 0.0000 μB (∫|ρ↑−ρ↓|, with the PAW one-centre terms)
E sigma→0 (E₀):  -52314.027404 eV

Our DFT code, spin-polarised r²SCAN, polymorph S5, seeded moments: opposed 1 (some lines and columns)
Crystal: 15 atoms, lattice volume = 321.628 Å³
Starting moments: Σ|m| = 15 μB on 15 of 15 sites
SCF iter   1: F=-52308.561646 eV  dr2=1.08e1  M=0.000 μB ∫|m|=2.591 μB
SCF iter   2: F=-52311.991034 eV  dr2=4.80e0  M=0.000 μB ∫|m|=1.975 μB
SCF iter  10: F=-52314.027027 eV  dr2=6.75e-6  M=0.000 μB ∫|m|=0.070 μB
SCF iter  19: F=-52314.027404 eV  dr2=9.23e-12  M=0.000 μB ∫|m|=0.000 μB
SCF converged after 19 iterations
Magnetization: 0.0000 μB (80.0000 up, 80.0000 down)
Absolute magnetization: 0.0000 μB (∫|ρ↑−ρ↓|, with the PAW one-centre terms)
E sigma→0 (E₀):  -52314.027404 eV

Our DFT code, spin-polarised r²SCAN, polymorph S5, seeded moments: opposed 2 (some lines and columns)
Crystal: 15 atoms, lattice volume = 321.628 Å³
Starting moments: Σ|m| = 15 μB on 15 of 15 sites
SCF iter   1: F=-52308.700847 eV  dr2=1.08e1  M=0.000 μB ∫|m|=2.208 μB
SCF iter   2: F=-52312.058706 eV  dr2=4.78e0  M=0.000 μB ∫|m|=1.698 μB
SCF iter  10: F=-52314.027045 eV  dr2=6.71e-6  M=0.000 μB ∫|m|=0.065 μB
SCF iter  19: F=-52314.027404 eV  dr2=6.37e-12  M=0.000 μB ∫|m|=0.000 μB
SCF converged after 19 iterations
Magnetization: 0.0000 μB (80.0000 up, 80.0000 down)
Absolute magnetization: 0.0000 μB (∫|ρ↑−ρ↓|, with the PAW one-centre terms)
E sigma→0 (E₀):  -52314.027404 eV

Our DFT code, spin-polarised r²SCAN, polymorph S7, seeded moments: parallel (some lines and columns)
Crystal: 30 atoms, lattice volume = 644.682 Å³
Starting moments: Σ|m| = 30 μB on 30 of 30 sites
SCF iter   1: F=-104618.496888 eV  dr2=2.09e1  M=0.000 μB ∫|m|=3.724 μB
SCF iter   2: F=-104624.330706 eV  dr2=9.69e0  M=0.000 μB ∫|m|=2.771 μB
SCF iter  10: F=-104628.047428 eV  dr2=2.05e-5  M=0.000 μB ∫|m|=0.122 μB
SCF iter  18: F=-104628.048054 eV  dr2=5.16e-11  M=0.000 μB ∫|m|=0.000 μB
SCF converged after 18 iterations
Magnetization: 0.0000 μB (160.0000 up, 160.0000 down)
Absolute magnetization: 0.0001 μB (∫|ρ↑−ρ↓|, with the PAW one-centre terms)
E sigma→0 (E₀):  -104628.048054 eV

Our DFT code, spin-polarised r²SCAN, polymorph S7, seeded moments: opposed 1 (some lines and columns)
Crystal: 30 atoms, lattice volume = 644.682 Å³
Starting moments: Σ|m| = 30 μB on 30 of 30 sites
SCF iter   1: F=-104617.513827 eV  dr2=2.13e1  M=0.000 μB ∫|m|=4.644 μB
SCF iter   2: F=-104624.021228 eV  dr2=9.66e0  M=0.000 μB ∫|m|=3.580 μB
SCF iter  10: F=-104628.047487 eV  dr2=1.05e-5  M=0.000 μB ∫|m|=0.119 μB
SCF iter  19: F=-104628.048054 eV  dr2=1.70e-11  M=0.000 μB ∫|m|=0.000 μB
SCF converged after 19 iterations
Magnetization: 0.0000 μB (160.0000 up, 160.0000 down)
Absolute magnetization: 0.0001 μB (∫|ρ↑−ρ↓|, with the PAW one-centre terms)
E sigma→0 (E₀):  -104628.048054 eV

Our DFT code, spin-polarised r²SCAN, polymorph S7, seeded moments: opposed 2 (some lines and columns)
Crystal: 30 atoms, lattice volume = 644.682 Å³
Starting moments: Σ|m| = 30 μB on 30 of 30 sites
SCF iter   1: F=-104617.626507 eV  dr2=2.13e1  M=0.000 μB ∫|m|=4.506 μB
SCF iter   2: F=-104624.063553 eV  dr2=9.66e0  M=0.000 μB ∫|m|=3.479 μB
SCF iter  10: F=-104628.047489 eV  dr2=1.21e-5  M=0.000 μB ∫|m|=0.122 μB
SCF iter  19: F=-104628.048054 eV  dr2=2.33e-11  M=0.000 μB ∫|m|=0.000 μB
SCF converged after 19 iterations
Magnetization: 0.0000 μB (160.0000 up, 160.0000 down)
Absolute magnetization: 0.0001 μB (∫|ρ↑−ρ↓|, with the PAW one-centre terms)
E sigma→0 (E₀):  -104628.048054 eV
